# Excerpts of the DFT runs: LuTa3SeBr22

Calculated with VASP (r²SCAN+rVV10).

The nominal charges in LuTa3SeBr22 are Lu +3, Ta +5, Se +4 and Br -1.

VASP, the last line of OSZICAR for every state that had DFT:
polymorph S1, state S1, 27 atoms: 1 F= -.51891094E+03 E0= -.51891094E+03  d E =-.904014E-39
    E0 / atoms = -518.91094 / 27 = -19.21892 eV
polymorph S2, state S2, 27 atoms: 1 F= -.51891001E+03 E0= -.51891001E+03  d E =-.822620E-33
    E0 / atoms = -518.91001 / 27 = -19.21889 eV
polymorph S3, state S3, 54 atoms: 1 F= -.10377505E+04 E0= -.10377505E+04  d E =-.105276E-11
    E0 / atoms = -1037.75050 / 54 = -19.21760 eV
polymorph S7, state S7, 54 atoms: 1 F= -.10377040E+04 E0= -.10377040E+04  d E =-.193145E-13
    E0 / atoms = -1037.70400 / 54 = -19.21674 eV
polymorph S8, state S8, 54 atoms: 1 F= -.10376892E+04 E0= -.10376892E+04  d E =-.242858E-14
    E0 / atoms = -1037.68920 / 54 = -19.21647 eV
polymorph S6, state S6, 27 atoms: 1 F= -.51883774E+03 E0= -.51883774E+03  d E =-.567880E-28
    E0 / atoms = -518.83774 / 27 = -19.21621 eV
polymorph S4, state S4, 54 atoms: 1 F= -.10376756E+04 E0= -.10376756E+04  d E =-.546508E-51
    E0 / atoms = -1037.67560 / 54 = -19.21621 eV
polymorph S5, state S5, 54 atoms: 1 F= -.10376423E+04 E0= -.10376423E+04  d E =-.320092E-12
    E0 / atoms = -1037.64230 / 54 = -19.21560 eV
polymorph F1, state F1-1, 27 atoms: 1 F= -.51860257E+03 E0= -.51860257E+03  d E =-.137409E-23
    E0 / atoms = -518.60257 / 27 = -19.20750 eV
polymorph F1, state F1-2, 54 atoms: 1 F= -.10371271E+04 E0= -.10371271E+04  d E =-.489900E-21
    E0 / atoms = -1037.12710 / 54 = -19.20606 eV
polymorph S69, state S69, 54 atoms: 1 F= -.10368176E+04 E0= -.10368176E+04  d E =-.143533E-73
    E0 / atoms = -1036.81760 / 54 = -19.20033 eV
polymorph S95, state S95, 54 atoms: 1 F= -.10367597E+04 E0= -.10367597E+04  d E =-.913832E-60
    E0 / atoms = -1036.75970 / 54 = -19.19925 eV
polymorph S208, state S208, 54 atoms: 1 F= -.10365606E+04 E0= -.10365606E+04  d E =-.219729E-17
    E0 / atoms = -1036.56060 / 54 = -19.19557 eV
polymorph S306, state S306, 54 atoms: 1 F= -.10364249E+04 E0= -.10364249E+04  d E =-.973254E-24
    E0 / atoms = -1036.42490 / 54 = -19.19305 eV
polymorph S1132, state S1132, 54 atoms: 1 F= -.10357931E+04 E0= -.10357931E+04  d E =-.344658E-38
    E0 / atoms = -1035.79310 / 54 = -19.18135 eV
polymorph F1, state F1-SQS, 54 atoms: 1 F= -.10357070E+04 E0= -.10357070E+04  d E =-.314389E-32
    E0 / atoms = -1035.70700 / 54 = -19.17976 eV
The same for the competing phases that are in no reaction up to 1200 K:
Br3Lu (a lone molecule), 4 atoms: 1 F= -.81772281E+02 E0= -.81772281E+02  d E =-.219460E-27
    E0 / atoms = -81.77228 / 4 = -20.44307 eV
Se2 (a lone molecule), 2 atoms: 1 F= -.26864818E+02 E0= -.26864818E+02  d E =-.129610E-20  mag=     2.0000
    E0 / atoms = -26.86482 / 2 = -13.43241 eV

VASP's OSZICAR for state S2:
       N       E                     dE             d eps       ncg     rms          rms(c)
DAV:   1    -0.519033996491E+03   -0.51903E+03   -0.58400E+00  7208   0.139E+01    0.607E+01
DAV:   2    -0.518909169105E+03    0.12483E+00   -0.51348E-01  8296   0.490E+00    0.369E+01
DAV:   3    -0.518972528830E+03   -0.63360E-01   -0.26148E-01  7808   0.246E+00    0.428E+00
DAV:   4    -0.518908996553E+03    0.63532E-01   -0.87699E-02  6544   0.114E+00    0.743E-01
DAV:   5    -0.518909622191E+03   -0.62564E-03   -0.26716E-02  8144   0.689E-01    0.435E-01
DAV:   6    -0.518909968298E+03   -0.34611E-03   -0.65888E-03  6776   0.199E-01    0.183E-01
DAV:   7    -0.518910008266E+03   -0.39968E-04   -0.44076E-04  8192   0.622E-02    0.112E-01
DAV:   8    -0.518910005921E+03    0.23451E-05   -0.79434E-05  7560   0.401E-02
   1 F= -.51891001E+03 E0= -.51891001E+03  d E =-.822620E-33

VASP's OUTCAR for state S2, positions and forces, with the atoms in the order Se Br Br Br Br Br Br Br Br Br Br Br Br Br Br Br Br Br Br Br Br Br Br Lu Ta Ta Ta:
 POSITION                                       TOTAL-FORCE (eV/Angst)
 -----------------------------------------------------------------------------------
      5.22694      3.37407      1.55075         0.009063      0.010977      0.025357
      3.20464      0.76345     18.42689         0.007183     -0.011562     -0.005590
      4.12385      5.47808      3.07725         0.004995      0.005385     -0.000522
      3.98038      1.87676     12.29522         0.004749     -0.011215     -0.002563
      6.28810      6.15252     14.93748         0.000169     -0.005542      0.008640
      3.22314      5.58573     13.23097        -0.006925     -0.007249     -0.010943
      7.44389      6.05726      5.22345        -0.001984     -0.000086      0.021187
      4.30764      4.30352     19.49883        -0.001196      0.006001     -0.003715
      3.12541      1.98575      2.26856        -0.031179     -0.006817      0.006086
      6.29994      4.93495     11.55345         0.000209     -0.000615      0.014488
      0.70517      0.07375      6.87633         0.012514      0.013558      0.007159
      4.09081      2.96876     15.80518         0.005886      0.007575      0.014499
      6.35132      2.50039      4.00430        -0.000019     -0.009988     -0.014302
      0.89479      1.39523     10.62572        -0.007212      0.005425      0.009758
      6.54596      3.79144      7.77990        -0.006897      0.006518      0.005738
      6.23465      1.51514      0.44340         0.000979     -0.009108     -0.014201
      3.03096      4.29050      9.52989         0.007657     -0.008364     -0.011056
      7.60793      3.64252     17.48102        -0.000710      0.005936     -0.012334
      2.98717      3.20259      6.09457        -0.000092     -0.000457      0.026700
      6.71416      0.23349     16.80166        -0.003935      0.015610      0.001843
      7.59744      2.40236     14.12390         0.000170      0.006615     -0.002607
      7.35148      4.90832      1.34364         0.018875      0.001497     -0.010499
      4.24612      0.70884      8.64348        -0.002213      0.007568     -0.016358
      8.52815      4.05271      3.73182        -0.002243      0.009434      0.003236
      1.99626      0.41755     12.54375         0.000994      0.016760      0.000530
      2.09673      1.70871     16.50120        -0.002276     -0.021927     -0.012035
      8.53313      5.25151      7.58871        -0.006561     -0.025930     -0.028493
 -----------------------------------------------------------------------------------
    total drift:                                0.000791     -0.001183      0.001201
